# A shear to the peak of the stress for F1-1: Li20Zr2Ti

Its self-consistent runs, the preliminary ones and those for corrections included. Energies and band edges depend on the cutoff and k-points, and different programs and functionals share no zero
| Program | Functional | Cutoff (eV) | Cell | Å³/atom | k-points | Energy (eV) | Pressure (GPa) | Largest force (eV/Å) |
| --- | --- | --- | --- | --- | --- | --- | --- | --- |
| Our DFT code | r2scan+rvv10 | 500 | Li20Zr2Ti1 | 20.730 | 71 | −14991.21920 | 0.000 | 0.0001 |
| Our DFT code | r2scan+rvv10 | 500 | Li20Zr2Ti1 | 20.788 | 114 | −14991.20926 | 0.000 | 0.0025 |
| Our DFT code | r2scan+rvv10 | 500 | Li20Zr2Ti1 | 20.788 | 98 | −14991.21211 | 0.001 | 0.0002 |
| Our DFT code | r2scan+rvv10 | 500 | Li20Zr2Ti1 | 20.996 | 98 | −14991.20851 | −0.144 | 0.0007 |
| Our DFT code | r2scan+rvv10 | 500 | Li20Zr2Ti1 | 20.996 | 98 | −14991.20103 | −0.194 | 0.0002 |
| Our DFT code | r2scan+rvv10 | 500 | Li20Zr2Ti1 | 20.996 | 98 | −14991.20998 | −0.196 | 0.0003 |
| Our DFT code | r2scan+rvv10 | 500 | Li20Zr2Ti1 | 20.788 | 98 | −14991.21106 | 0.001 | 0.0011 |
| Our DFT code | r2scan+rvv10 | 500 | Li20Zr2Ti1 | 20.788 | 98 | −14991.21104 | −0.000 | 0.0016 |
| Our DFT code | r2scan+rvv10 | 500 | Li20Zr2Ti1 | 20.784 | 98 | −14991.21391 | 0.002 | 0.0003 |
| Our DFT code | r2scan+rvv10 | 500 | Li20Zr2Ti1 | 20.785 | 98 | −14991.21389 | 0.000 | 0.0003 |
| Our DFT code | r2scan+rvv10 | 500 | Li20Zr2Ti1 | 20.773 | 98 | −14991.16142 | 0.010 | 0.0006 |
| Our DFT code | r2scan+rvv10 | 500 | Li20Zr2Ti1 | 20.833 | 98 | −14991.17382 | −0.022 | 0.0016 |
| Our DFT code | r2scan+rvv10 | 500 | Li20Zr2Ti1 | 20.801 | 98 | −14991.17428 | −0.000 | 0.0004 |
| Our DFT code | r2scan+rvv10 | 500 | Li20Zr2Ti1 | 20.822 | 98 | −14991.04241 | 0.003 | 0.0003 |
| Our DFT code | r2scan+rvv10 | 500 | Li20Zr2Ti1 | 20.832 | 98 | −14991.04356 | −0.000 | 0.0001 |
| Our DFT code | r2scan+rvv10 | 500 | Li20Zr2Ti1 | 20.862 | 98 | −14990.82086 | 0.009 | 0.0001 |
| Our DFT code | r2scan+rvv10 | 500 | Li20Zr2Ti1 | 20.884 | 98 | −14990.82315 | −0.001 | 0.0004 |
| Our DFT code | r2scan+rvv10 | 500 | Li20Zr2Ti1 | 20.932 | 98 | −14991.08066 | −0.099 | 0.0004 |
| Our DFT code | r2scan+rvv10 | 500 | Li20Zr2Ti1 | 20.736 | 98 | −14991.09314 | −0.005 | 0.0005 |
| Our DFT code | r2scan+rvv10 | 500 | Li20Zr2Ti1 | 20.708 | 98 | −14991.09158 | 0.004 | 0.0006 |
| Our DFT code | r2scan+rvv10 | 500 | Li20Zr2Ti1 | 20.705 | 98 | −14991.09084 | 0.000 | 0.0001 |
| Our DFT code | r2scan+rvv10 | 500 | Li20Zr2Ti1 | 20.701 | 98 | −14991.09027 | 0.002 | 0.0015 |
| Our DFT code | r2scan+rvv10 | 500 | Li20Zr2Ti1 | 20.858 | 98 | −14990.94396 | −0.003 | 0.0003 |
| Our DFT code | r2scan+rvv10 | 500 | Li20Zr2Ti1 | 20.852 | 98 | −14990.94392 | 0.002 | 0.0018 |
| Our DFT code | r2scan+rvv10 | 500 | Li20Zr2Ti1 | 20.908 | 98 | −14990.68448 | 0.004 | 0.0002 |
| Our DFT code | r2scan+rvv10 | 500 | Li20Zr2Ti1 | 20.934 | 98 | −14990.69026 | 0.000 | 0.0016 |
| Our DFT code | r2scan+rvv10 | 500 | Li20Zr2Ti1 | 20.941 | 98 | −14990.69175 | −0.003 | 0.0021 |
| Our DFT code | r2scan+rvv10 | 500 | Li20Zr2Ti1 | 20.913 | 98 | −14990.75907 | −0.001 | 0.0017 |
| Our DFT code | r2scan+rvv10 | 500 | Li20Zr2Ti1 | 20.968 | 98 | −14990.62055 | 0.001 | 0.0024 |
| Our DFT code | r2scan+rvv10 | 500 | Li20Zr2Ti1 | 20.974 | 98 | −14990.62246 | 0.003 | 0.0003 |
